# Charges and bonding: MnAsTe4F, polymorph S10

The nominal charges in MnAsTe4F are Mn +4, As +5, Te -2 and F -1.

Charges and bonding of MnAsTe4F in polymorph S10
Structure: S10 (P21), 14 atoms
Spins: parallel, as relaxed; U − J: Mn 1.9 eV, as calculated in VASP for this composition, chosen within the range tried to match HSE06's moment
Method: Bader basins of the density in r²SCAN+U with rVV10, by critic2

Bader charges (e) and basin volumes (Å³), as each element's mean (± is the change with lighter settings and to HSE06, and at least 0.01)
Mn: +1.34 ± 0.03, nominal charge +4, volume 12.6
Te: -0.17 ± 0.01, nominal charge -2, volume 34.4, sites from -0.30 to -0.05
As: +0.17 ± 0.04, nominal charge +5, volume 22.0
F: -0.85 ± 0.01, nominal charge -1, volume 12.7
Nominal charges are assumed with the formula, for every polymorph alike, and need not be this structure's oxidation states

Hirshfeld charges (e), as each element's mean
Mn +0.24, Te -0.03, As +0.12, F -0.22

Least density on the line between neighbours (e/Å³), as a mean, with their mean distance and the ELF there
Mn–F: 0.35 at 2.14 Å, ELF 0.11
Te–As: 0.34 at 2.89 Å, ELF 0.59
Te–Te: 0.26 at 3.13 Å, ELF 0.51
Mn–Te: 0.24 at 2.93 Å, ELF 0.40

Range of the smooth density's electrostatic energy at the nuclei, among each element's sites (eV; not core levels: no exchange, correlation or one-centre terms)
Mn 0.00, Te 0.61, As 0.00, F 0.00

Moments of 0.1 μB or more, in spheres (radii Mn 0.96 Å; the spin outside is missed, so projected moments can be larger)
Mn +4.19, +4.19

Wall time and hardware
r²SCAN+rVV10+U, self-consistent (for the charges), in VASP at 600 eV, 14 atoms of S10 (P21), 20 k-points, 90 bands: 337 s on 60 CPU cores (AMD EPYC)
r²SCAN+rVV10+U, ELF of converged orbitals (for the charges), in VASP at 600 eV, 14 atoms of S10 (P21), 20 k-points, 90 bands: 9 s on 60 CPU cores (AMD EPYC)
r²SCAN+U, self-consistent (for the charges' error bars), in VASP at 500 eV, 14 atoms of S10 (P21), 2 k-points, 90 bands: 31 s on 60 CPU cores (Intel(R) Xeon(R) Processor)
HSE06, self-consistent from converged r²SCAN+U orbitals (for the charges' error bars), in VASP at 500 eV, 14 atoms of S10 (P21), 2 k-points, 90 bands: 55 s on 60 CPU cores (Intel(R) Xeon(R) Processor)
Bader basins in critic2, 14 atoms of S10 (P21), grid 72×180×180: 4.7 s with 16 CPU threads (AMD EPYC)
Hirshfeld charges in critic2, 14 atoms of S10 (P21), grid 72×180×180: 8.6 s with 16 CPU threads (AMD EPYC)
